# Optical properties: Rb3Cu2SeBr3, polymorph S15

The nominal charges in Rb3Cu2SeBr3 are Rb +1, Cu +1, Se -2 and Br -1.

Optical properties of Rb3Cu2SeBr3 in polymorph S15
Structure: S15 (P1), 36 atoms
Method: independent electrons in r²SCAN+rVV10, shifted by 0.67 eV to HSE06's gap
Left out: excitons, local fields (not in the ±; a field response has them), transitions that need a phonon, spin–orbit coupling in the spectrum, bands over 22 eV up
Not converged: absorption just above the edge, and so its onset and a film's efficiency
Not converged with the k-mesh: the birefringence



VASP, diagonal of the static dielectric tensor before the shift (principal values and birefringence use the whole tensor)
     E(ev)        X           Y           Z
    0.000000    4.793719    4.622019    3.922985

VASP, HSE06's levels at the band edges (eV)
 k-point     7 :      -0.2500    0.3333    0.0000
  band No.  band energies     occupation
    151       0.4650      2.00000
    152       0.8836      2.00000
    153       3.0432      0.00000
    154       3.9258      0.00000
 k-point     1 :       0.0000    0.0000    0.0000
  band No.  band energies     occupation
    151       0.3581      2.00000
    152       0.6406      2.00000
    153       1.9538      0.00000
    154       3.0342      0.00000

Direct transitions in r²SCAN+rVV10, with oscillator strengths f along x, y, z
lowest: 0.594 eV at (0.438, 0.5, 0), (Cu d 62% and Se p 32%) → (Cu d 40%, Cu p 26%, Se p 15% and Cu s 12%), f = 0.1744, 0.1415, 0.0014

First and highest prominent peaks of the mean ε₂ below 11 eV
1.54 eV: 0.79, Cu d → Cu d 25% and Cu d → Cu p 19%
8.16 eV: 4.16, Br p → Rb d 19% and Cu d → Rb d 8%
10.48 eV: 3.76, Br p → Rb d 34% and Cu d → Rb d 15%

Highest prominent peak of the loss function below 22 eV
22.1 eV: 1.34
the last 2 eV aren't reliable (no local fields, and the bands are running out); highest peak before them, 20.4 eV: 1.08

Colour of daylight after 10 µm (CIELAB)
after the shift: L* 0, a* 0, b* 0
with no shift: L* 0, a* 0, b* 0

Values (± is the change between k-meshes, and at least the last digit; the spectrum's two meshes share their count along a₃)
Gap in r²SCAN+rVV10 (eV): 0.40
Gap in HSE06 (eV): 1.07 ± 0.02
Least direct gap after the shift (eV): 1.27 ± 0.02
Gap in HSE06 with r²SCAN's spin–orbit change (eV): 1.06 ± 0.02
Mean electronic permittivity after the shift: 3.93 ± 0.02
Most that the missing bands could add to it, by the sum rule: 0.18
Mean permittivity with no shift: 4.44
Mean index at 1064 nm: 2.095 ± 0.028
Birefringence at 1064 nm without local fields: 0.285 ± 0.082
Energy at which absorption first reaches 1 per µm (eV): 1.38 ± 0.06
Absorption 0.5 eV above the least direct gap (1/µm): 1.3 ± 2.7
Exciton's radius in the hydrogen model (Å): 5.4 (under the model's least radius, 8; binding: no value)
Ideal solar efficiency of a 500 nm film (%): 23.2 ± 2.0
Solar limit of a perfect absorber with the same gap (%): 32.2 ± 0.4



Wall time and hardware
Rough PBE steps, only to start the orbitals (for the spectrum), in VASP at 600 eV, 36 atoms of S15 (P1), 11 k-points, 186 bands: 685 s on 16 CPU cores (AMD EPYC)
r²SCAN+rVV10, self-consistent (for the spectrum), in VASP at 600 eV, 36 atoms of S15 (P1), 11 k-points, 186 bands: 1294 s on 16 CPU cores (AMD EPYC)
r²SCAN+rVV10, dielectric function at the held density (for the spectrum), in VASP at 600 eV, 36 atoms of S15 (P1), 12 k-points, 480 bands: 1223 s on 16 CPU cores (AMD EPYC)
r²SCAN+rVV10, dielectric function at the held density (for the spectrum), in VASP at 600 eV, 36 atoms of S15 (P1), 20 k-points, 480 bands: 2116 s on 16 CPU cores (AMD EPYC)
r²SCAN+rVV10, dipoles at single k-points at the held density (for the spectrum), in VASP at 600 eV, 36 atoms of S15 (P1), 3 k-points, 208 bands: 435 s on 16 CPU cores (AMD EPYC)
Rough PBE steps, only to start the orbitals (for HSE06's gap; the 3 starts that it took to settle the electrons), in VASP at 500 eV, 36 atoms of S15 (P1), 7 k-points, 186 bands: 1324 s on 16 CPU cores (AMD EPYC)
r²SCAN, self-consistent (for HSE06's gap; the 4 passes that it took to settle the electrons), in VASP at 500 eV, 36 atoms of S15 (P1), 7 k-points, 186 bands: 4665 s on 16 CPU cores (AMD EPYC)
r²SCAN, continued with the band edges' points (for HSE06's gap), in VASP at 500 eV, 36 atoms of S15 (P1), 8 k-points, 185 bands: 333 s on 16 CPU cores (AMD EPYC)
HSE06, self-consistent from converged r²SCAN orbitals (for HSE06's gap), in VASP at 500 eV, 36 atoms of S15 (P1), 8 k-points, 168 bands: 8023 s on 16 CPU cores (AMD EPYC)
Rough PBE steps, only to start the orbitals (for the error bar of HSE06's gap; the 2 starts that it took to settle the electrons), in VASP at 500 eV, 36 atoms of S15 (P1), 4 k-points, 188 bands: 343 s on 16 CPU cores (AMD EPYC)
r²SCAN, self-consistent (for the error bar of HSE06's gap; the 2 passes that it took to settle the electrons), in VASP at 500 eV, 36 atoms of S15 (P1), 4 k-points, 188 bands: 1508 s on 16 CPU cores (AMD EPYC)
r²SCAN, continued with the band edges' points (for the error bar of HSE06's gap), in VASP at 500 eV, 36 atoms of S15 (P1), 5 k-points, 188 bands: 121 s on 16 CPU cores (AMD EPYC)
HSE06, self-consistent from converged r²SCAN orbitals (for the error bar of HSE06's gap), in VASP at 500 eV, 36 atoms of S15 (P1), 5 k-points, 176 bands: 1672 s on 16 CPU cores (AMD EPYC)
Rough PBE steps, only to start the orbitals (for the spin–orbit change), in VASP at 500 eV, 36 atoms of S15 (P1), 4 k-points, 188 bands: 215 s on 16 CPU cores (Intel(R) Xeon(R) Processor @ 2.80GHz)
r²SCAN, self-consistent (for the spin–orbit change), in VASP at 500 eV, 36 atoms of S15 (P1), 4 k-points, 188 bands: 263 s on 16 CPU cores (Intel(R) Xeon(R) Processor @ 2.80GHz)
r²SCAN, continued with the band edges' points (for the spin–orbit change), in VASP at 500 eV, 36 atoms of S15 (P1), 5 k-points, 188 bands: 358 s on 16 CPU cores (Intel(R) Xeon(R) Processor @ 2.80GHz)
Rough PBE steps, only to start the orbitals of spinors (for the spin–orbit change), in VASP at 500 eV, 36 atoms of S15 (P1), 6 k-points, 372 bands: 1009 s on 16 CPU cores (Intel(R) Xeon(R) Processor @ 2.80GHz)
r²SCAN with spin–orbit coupling, self-consistent (for the spin–orbit change), in VASP at 500 eV, 36 atoms of S15 (P1), 6 k-points, 372 bands: 2379 s on 16 CPU cores (Intel(R) Xeon(R) Processor @ 2.80GHz)
r²SCAN with spin–orbit coupling, continued with the band edges' points (for the spin–orbit change), in VASP at 500 eV, 36 atoms of S15 (P1), 7 k-points, 372 bands: 2444 s on 16 CPU cores (Intel(R) Xeon(R) Processor @ 2.80GHz)

Further known sources of error: the mesh of k-points or wave vectors.
